# Thermoelectric transport: KH2Pb2AuO4, polymorph S72

The nominal charges in KH2Pb2AuO4 are K +1, H +1, Pb +2, Au +1 and O -2.

Seebeck coefficient from the bands alone at 300 K, by net doping, for S72 with a gap of 3.31 eV, in μV/K (VASP, r²SCAN without spin–orbit coupling; BoltzTraP2; ± is the largest change with a tenth of the k-points left out)
| State | Carriers | 10¹⁸ per cm³ | 10¹⁹ | 10²⁰ | 10¹⁹, with the rate following the density of states |
| --- | --- | --- | --- | --- | --- |
| S72 | holes | +677 | +478 ± 6 | +281 | +458 |
| S72 | electrons | −614 | −415 ± 4 | −216 | −413 |

No power factor or zT
Neither is given for holes and electrons, since their scattering wasn't calculated.
